# A search for the first decomposition for F1-1: Li4MgN2O8

Its self-consistent runs, the preliminary ones and those for corrections included. Energies and band edges depend on the cutoff and k-points, and different programs and functionals share no zero
| Program | Functional | Cutoff (eV) | Cell | Å³/atom | k-points | Energy (eV) | Pressure (GPa) | Largest force (eV/Å) |
| --- | --- | --- | --- | --- | --- | --- | --- | --- |
| VASP | r2scan+rvv10 (spin) | 500 | Li2O1 | 7.961 | 16 | −19.90133 |  | 0.0000 |
| VASP | r2scan+rvv10 | 600 | Li2O1 | 7.968 | 10 | −19.90801 | 0.002 | 0.0000 |
| VASP | r2scan+rvv10 | 600 | Li2O1 | 7.968 | 35 | −19.90823 | 0.003 | 0.0000 |
| VASP | r2scan+rvv10 (spin) | 500 | Mg1O1 | 9.263 | 16 | −15.89598 |  | 0.0000 |
| VASP | r2scan+rvv10 | 600 | Mg1O1 | 9.173 | 16 | −15.89379 | 0.041 | 0.0000 |
| VASP | r2scan+rvv10 | 600 | Mg1O1 | 9.173 | 47 | −15.89402 | 0.042 | 0.0000 |
| VASP | r2scan+rvv10 (spin) | 500 | Li2N2O6 | 9.478 | 13 | −71.46909 |  | 0.1418 |
| VASP | r2scan+rvv10 | 600 | Li2N2O6 | 9.217 | 10 | −71.52427 | 0.032 | 0.0061 |
| VASP | r2scan+rvv10 | 600 | Li2N2O6 | 9.217 | 32 | −71.52429 | −0.193 | 0.0062 |
| VASP | r2scan+rvv10 (spin) | 600 | N1O2 | 650.000 | 1 | −20.46931 | −0.001 | 0.0012 |
| VASP | r2scan+rvv10 (spin) | 600 | N1O2 | 650.000 | 1 | −20.46931 | −0.001 | 0.0011 |
| VASP | r2scan+rvv10 (spin) | 500 | Li4O4 | 7.877 | 14 | −51.85149 |  | 0.0747 |
| VASP | r2scan+rvv10 | 600 | Li4O4 | 7.894 | 10 | −51.87049 | −0.005 | 0.0006 |
| VASP | r2scan+rvv10 | 600 | Li4O4 | 7.894 | 42 | −51.87092 | −0.005 | 0.0011 |
| VASP | r2scan+rvv10 (spin) | 500 | Li16O8 | 7.962 | 12 | −159.20865 |  | 0.0279 |
| VASP | r2scan+rvv10 | 600 | Li16O8 | 7.965 | 8 | −159.26018 | −0.021 | 0.0316 |
| VASP | r2scan+rvv10 | 600 | Li16O8 | 7.965 | 27 | −159.26097 | −0.023 | 0.0314 |
| VASP | r2scan+rvv10 (spin) | 500 | Li1Mg31O32 | 9.227 | 4 | −504.74608 |  | 0.0633 |
| VASP | r2scan+rvv10 | 600 | Li1Mg31O32 | 9.166 | 4 | −504.75568 | −0.008 | 0.0076 |
| VASP | r2scan+rvv10 | 600 | Li1Mg31O32 | 9.166 | 10 | −504.75340 | −0.013 | 0.0062 |
